# A shear to the peak of the stress for S370: Hg3Bi5Cl28

Its self-consistent runs, the preliminary ones and those for corrections included. Energies and band edges depend on the cutoff and k-points, and different programs and functionals share no zero. A gap that is reported also takes in k-points off these meshes
| Program | Functional | Cutoff (eV) | Cell | Å³/atom | k-points | Energy (eV) | Band edges on its mesh (eV) | Pressure (GPa) | Largest force (eV/Å) |
| --- | --- | --- | --- | --- | --- | --- | --- | --- | --- |
| Our DFT code | r2scan+rvv10 (spin) | 500 | Bi5Hg3Cl28 | 27.935 | 7 | −133862.46202 | 2.6610 3.6679 | −0.034 | 0.0762 |
| Our DFT code | r2scan+rvv10 (spin) | 500 | Bi5Hg3Cl28 | 27.882 | 7 | −133862.46479 | 2.6787 3.6845 | 0.000 | 0.0028 |
| Our DFT code | r2scan+rvv10 (spin) | 500 | Bi5Hg3Cl28 | 27.882 | 26 | −133862.46494 | 2.6821 3.6878 | 0.000 | 0.0028 |
| Our DFT code | r2scan+rvv10 (spin) | 500 | Bi5Hg3Cl28 | 27.882 | 14 | −133862.46292 | 2.6764 3.6909 | −0.008 | 0.0017 |
| Our DFT code | r2scan+rvv10 (spin) | 500 | Bi5Hg3Cl28 | 28.160 | 14 | −133862.45527 | 2.5735 3.5984 | −0.146 | 0.0016 |
| Our DFT code | r2scan+rvv10 (spin) | 500 | Bi5Hg3Cl28 | 28.160 | 14 | −133862.45387 | 2.5771 3.5880 | −0.158 | 0.0015 |
| Our DFT code | r2scan+rvv10 (spin) | 500 | Bi5Hg3Cl28 | 28.160 | 14 | −133862.45766 | 2.5678 3.5888 | −0.113 | 0.0023 |
| Our DFT code | r2scan+rvv10 (spin) | 500 | Bi5Hg3Cl28 | 27.882 | 14 | −133862.45971 | 2.6650 3.6688 | −0.025 | 0.0020 |
| Our DFT code | r2scan+rvv10 (spin) | 500 | Bi5Hg3Cl28 | 27.882 | 14 | −133862.46113 | 2.6746 3.6888 | −0.011 | 0.0022 |
| Our DFT code | r2scan+rvv10 (spin) | 500 | Bi5Hg3Cl28 | 27.872 | 14 | −133862.46309 | 2.6795 3.6951 | 0.002 | 0.0017 |
| Our DFT code | r2scan+rvv10 (spin) | 500 | Bi5Hg3Cl28 | 27.843 | 14 | −133862.43723 | 2.6985 3.7145 | 0.015 | 0.0021 |
| Our DFT code | r2scan+rvv10 (spin) | 500 | Bi5Hg3Cl28 | 27.868 | 14 | −133862.43736 | 2.6879 3.7052 | −0.001 | 0.0019 |
| Our DFT code | r2scan+rvv10 (spin) | 500 | Bi5Hg3Cl28 | 27.863 | 14 | −133862.36349 | 2.7185 3.7270 | 0.025 | 0.0011 |
| Our DFT code | r2scan+rvv10 (spin) | 500 | Bi5Hg3Cl28 | 27.905 | 14 | −133862.36394 | 2.7006 3.7124 | 0.001 | 0.0022 |
| Our DFT code | r2scan+rvv10 (spin) | 500 | Bi5Hg3Cl28 | 27.941 | 14 | −133862.25687 | 2.7146 3.7189 | 0.021 | 0.0020 |
| Our DFT code | r2scan+rvv10 (spin) | 500 | Bi5Hg3Cl28 | 27.968 | 14 | −133862.25863 | 2.7022 3.7084 | 0.001 | 0.0022 |
| Our DFT code | r2scan+rvv10 (spin) | 500 | Bi5Hg3Cl28 | 27.975 | 14 | −133862.25885 | 2.7001 3.7045 | −0.003 | 0.0022 |
| Our DFT code | r2scan+rvv10 (spin) | 500 | Bi5Hg3Cl28 | 28.045 | 14 | −133862.13152 | 2.6966 3.6909 | 0.004 | 0.0016 |
| Our DFT code | r2scan+rvv10 (spin) | 500 | Bi5Hg3Cl28 | 28.045 | 19 | −133862.13154 | 2.6955 3.6905 | 0.004 | 0.0016 |
| Our DFT code | r2scan+rvv10 (spin) | 500 | Bi5Hg3Cl28 | 28.039 | 19 | −133862.13535 | 2.6976 3.6933 | 0.006 | 0.0014 |
| Our DFT code | r2scan+rvv10 (spin) | 500 | Bi5Hg3Cl28 | 28.049 | 19 | −133862.13729 | 2.6958 3.6889 | 0.003 | 0.0008 |
| Our DFT code | r2scan+rvv10 (spin) | 500 | Bi5Hg3Cl28 | 28.059 | 19 | −133862.13854 | 2.6937 3.6842 | 0.002 | 0.0017 |
| Our DFT code | r2scan+rvv10 (spin) | 500 | Bi5Hg3Cl28 | 28.138 | 19 | −133862.06971 | 2.6116 3.6414 | −0.003 | 0.0020 |
| Our DFT code | r2scan+rvv10 (spin) | 500 | Bi5Hg3Cl28 | 28.058 | 14 | −133862.06486 | 2.5824 3.6312 | −0.003 | 0.0019 |
| Our DFT code | r2scan+rvv10 (spin) | 500 | Bi5Hg3Cl28 | 28.097 | 14 | −133862.07185 | 2.5912 3.6382 | −0.004 | 0.0011 |
| Our DFT code | r2scan+rvv10 (spin) | 500 | Bi5Hg3Cl28 | 28.092 | 14 | −133862.07178 | 2.5914 3.6410 | 0.001 | 0.0014 |
| Our DFT code | r2scan+rvv10 (spin) | 500 | Bi5Hg3Cl28 | 28.018 | 14 | −133862.19988 | 2.6989 3.6944 | 0.001 | 0.0013 |
| Our DFT code | r2scan+rvv10 (spin) | 500 | Bi5Hg3Cl28 | 28.018 | 19 | −133862.19986 | 2.6976 3.6944 | 0.001 | 0.0013 |
| Our DFT code | r2scan+rvv10 (spin) | 500 | Bi5Hg3Cl28 | 28.022 | 19 | −133862.19965 | 2.6960 3.6930 | −0.001 | 0.0014 |
| Our DFT code | r2scan+rvv10 (spin) | 500 | Bi5Hg3Cl28 | 28.099 | 19 | −133862.07698 | 2.6848 3.6728 | −0.001 | 0.0007 |
| Our DFT code | r2scan+rvv10 (spin) | 500 | Bi5Hg3Cl28 | 28.105 | 19 | −133862.07991 | 2.6850 3.6694 | 0.000 | 0.0021 |
